# Excerpts of the DFT runs: CoRe6Au

Calculated with VASP (r²SCAN+rVV10).

CoRe6Au is treated as an alloy, with no charges.

VASP, the last line of OSZICAR for every state that had DFT:
polymorph F1, state F1-1, 16 atoms: 1 F= -.77201187E+03 E0= -.77199813E+03  d E =-.274807E-01  mag=    -0.0122
    E0 / atoms = -771.99813 / 16 = -48.24988 eV
polymorph F1, state F1-5, 64 atoms: 1 F= -.30878246E+04 E0= -.30877747E+04  d E =-.996788E-01  mag=     0.0242
    E0 / atoms = -3087.77470 / 64 = -48.24648 eV
polymorph F1, state F1-41, 64 atoms: 1 F= -.30877272E+04 E0= -.30876752E+04  d E =-.103924E+00  mag=     0.0244
    E0 / atoms = -3087.67520 / 64 = -48.24493 eV
polymorph F1, state F1-135, 64 atoms: 1 F= -.30874915E+04 E0= -.30874292E+04  d E =-.124661E+00  mag=     0.0476
    E0 / atoms = -3087.42920 / 64 = -48.24108 eV
polymorph F1, state F1-SQS, 64 atoms: 1 F= -.30874767E+04 E0= -.30874117E+04  d E =-.129886E+00  mag=     0.0640
    E0 / atoms = -3087.41170 / 64 = -48.24081 eV

VASP's OSZICAR for state F1-5:
       N       E                     dE             d eps       ncg     rms          rms(c)
DAV:   1     0.403199310374E+05    0.40320E+05   -0.43214E+05124624   0.361E+03
DAV:   2     0.106157054639E+05   -0.29704E+05   -0.27410E+05104760   0.149E+03
DAV:   3    -0.526107829628E+03   -0.11142E+05   -0.10568E+05140768   0.926E+02
DAV:   4    -0.281754284064E+04   -0.22914E+04   -0.21248E+04164380   0.563E+02
DAV:   5    -0.334289973163E+04   -0.52536E+03   -0.46167E+03160358   0.397E+02
DAV:   6    -0.355631077837E+04   -0.21341E+03   -0.19203E+03165024   0.275E+02    0.494E+02
DAV:   7    -0.297758219884E+04    0.57873E+03   -0.10886E+03161184   0.239E+02    0.251E+02
DAV:   8    -0.311492553113E+04   -0.13734E+03   -0.70395E+02158800   0.364E+02    0.270E+02
DAV:   9    -0.305865228725E+04    0.56273E+02   -0.46246E+02160968   0.182E+02    0.121E+02
DAV:  10    -0.307136356611E+04   -0.12711E+02   -0.25918E+02163144   0.111E+02    0.822E+01
DAV:  11    -0.307148855029E+04   -0.12498E+00   -0.14150E+02158549   0.117E+02    0.719E+01
DAV:  12    -0.307966444625E+04   -0.81759E+01   -0.77189E+01163048   0.406E+01    0.729E+01
DAV:  13    -0.308295068618E+04   -0.32862E+01   -0.38724E+01162130   0.432E+01    0.635E+01
DAV:  14    -0.308416919564E+04   -0.12185E+01   -0.22077E+01157608   0.339E+01    0.312E+01
DAV:  15    -0.308565187510E+04   -0.14827E+01   -0.14812E+01158777   0.323E+01    0.191E+01
DAV:  16    -0.308614025989E+04   -0.48838E+00   -0.99593E+00159672   0.221E+01    0.139E+01
DAV:  17    -0.308659249158E+04   -0.45223E+00   -0.69184E+00164030   0.123E+01    0.767E+00
DAV:  18    -0.308702307060E+04   -0.43058E+00   -0.48847E+00163360   0.983E+00    0.541E+00
DAV:  19    -0.308726397573E+04   -0.24091E+00   -0.30321E+00161742   0.957E+00    0.305E+00
DAV:  20    -0.308746911407E+04   -0.20514E+00   -0.19273E+00162752   0.651E+00    0.285E+00
DAV:  21    -0.308758622401E+04   -0.11711E+00   -0.12576E+00159304   0.522E+00    0.210E+00
DAV:  22    -0.308766887404E+04   -0.82650E-01   -0.85620E-01159616   0.378E+00    0.214E+00
DAV:  23    -0.308772287443E+04   -0.54000E-01   -0.53464E-01159840   0.323E+00    0.118E+00
DAV:  24    -0.308775645874E+04   -0.33584E-01   -0.35986E-01157232   0.236E+00    0.147E+00
DAV:  25    -0.308777986930E+04   -0.23411E-01   -0.23474E-01159016   0.206E+00    0.269E-01
DAV:  26    -0.308779452446E+04   -0.14655E-01   -0.14882E-01147224   0.138E+00    0.454E-01
DAV:  27    -0.308780423039E+04   -0.97059E-02   -0.96854E-02114592   0.119E+00    0.494E-01
DAV:  28    -0.308781085475E+04   -0.66244E-02   -0.64930E-02100616   0.850E-01    0.365E-01
DAV:  29    -0.308781517609E+04   -0.43213E-02   -0.42966E-02 99072   0.753E-01    0.457E-01
DAV:  30    -0.308781833965E+04   -0.31636E-02   -0.28605E-02101152   0.612E-01    0.355E-01
DAV:  31    -0.308782035507E+04   -0.20154E-02   -0.19627E-02104792   0.516E-01    0.222E-01
DAV:  32    -0.308782163863E+04   -0.12836E-02   -0.13092E-02 94600   0.382E-01    0.207E-01
DAV:  33    -0.308782258081E+04   -0.94218E-03   -0.89408E-03 91064   0.357E-01    0.144E-01
DAV:  34    -0.308782318858E+04   -0.60777E-03   -0.62484E-03 92240   0.287E-01    0.961E-02
DAV:  35    -0.308782363697E+04   -0.44840E-03   -0.43177E-03 91200   0.249E-01    0.932E-02
DAV:  36    -0.308782392434E+04   -0.28736E-03   -0.28341E-03 85640   0.194E-01    0.801E-02
DAV:  37    -0.308782412334E+04   -0.19900E-03   -0.19195E-03 77952   0.162E-01    0.812E-02
DAV:  38    -0.308782421150E+04   -0.88164E-04   -0.12698E-03 75792   0.174E-01    0.932E-02
DAV:  39    -0.308782432274E+04   -0.11124E-03   -0.94294E-04 75992   0.162E-01    0.790E-02
DAV:  40    -0.308782441153E+04   -0.88785E-04   -0.71649E-04 75800   0.138E-01    0.439E-02
DAV:  41    -0.308782447118E+04   -0.59653E-04   -0.51729E-04 77944   0.102E-01    0.478E-02
DAV:  42    -0.308782451937E+04   -0.48185E-04   -0.42682E-04 86816   0.979E-02    0.527E-02
DAV:  43    -0.308782454149E+04   -0.22119E-04   -0.22943E-04 69792   0.780E-02    0.516E-02
DAV:  44    -0.308782455646E+04   -0.14970E-04   -0.15382E-04 66104   0.670E-02
   1 F= -.30878246E+04 E0= -.30877747E+04  d E =-.996788E-01  mag=     0.0242

VASP's OUTCAR for state F1-5, positions and forces, with the atoms in the order Co Co Co Co Co Co Co Co Re Re Re Re Re Re Re Re Re Re Re Re Re Re Re Re Re Re Re Re Re Re Re Re Re Re Re Re Re Re Re Re Re Re Re Re Re Re Re Re Re Re Re Re Re Re Re Re Au Au Au Au Au Au Au Au:
 POSITION                                       TOTAL-FORCE (eV/Angst)
 -----------------------------------------------------------------------------------
     -1.21494     -4.05022      8.68440        -0.000380     -0.003956      0.000455
      3.09559      2.90072      3.94748        -0.006003      0.006962      0.002535
     -3.91544      4.05800      5.52389        -0.004283      0.004035     -0.011935
      6.82014      0.58529      3.94743         0.004283     -0.004035      0.011935
      4.11964      8.69352      0.78692         0.000380      0.003956     -0.000455
     -0.19089      1.74257      5.52383         0.006003     -0.006962     -0.002535
      3.51633     -0.56822      5.52035        -0.006855      0.010256     -0.014112
     -0.61163      5.21151      3.95097         0.006855     -0.010256      0.014112
     -0.18873      1.68140      0.82845        -0.001810      0.003622      0.014570
      3.83346      4.07939      1.67421        -0.006470     -0.005244      0.006927
      2.34582      1.70234      1.62910        -0.001849     -0.010469     -0.009016
     -2.30717     -1.73372      7.86205        -0.010187     -0.010699     -0.012811
     -0.92876      0.56390      7.79711         0.006470      0.005244     -0.006927
      0.20117     -1.77489      8.60079         0.002544      0.005103     -0.001171
     -1.66155     -0.50510      5.54385         0.000506     -0.006046     -0.006442
     -0.45231     -2.91493      6.34773        -0.009694     -0.014943      0.016210
      0.94276     -0.58384      6.29872         0.002550      0.010604      0.026371
      1.96194      5.22714      3.17260        -0.002550     -0.010604     -0.026371
      0.50966      2.87560      3.20589        -0.009938     -0.007266     -0.011996
      1.67707      0.61803      3.94873         0.001580     -0.000864     -0.007016
     -1.09013      8.72460      0.84280         0.000222     -0.006685      0.010404
      7.58679      1.71468      1.64571         0.012852     -0.009539     -0.005418
      6.12365     -0.59215      1.64024         0.019240     -0.003580     -0.002727
     -3.21896      5.23544      7.83108        -0.019240      0.003580      0.002727
      2.78846     -1.77065      7.80295         0.019915      0.005089     -0.006357
      3.99482     -4.08131      8.62852        -0.000222      0.006685     -0.010404
     -2.43275      6.34630      5.54119        -0.004486     -0.003729     -0.012122
     -1.31344      4.07216      6.27373         0.003861      0.010913      0.009080
      4.60757     -2.92258      6.28412        -0.019538     -0.001506      0.030413
      5.70348      2.90485      3.20576        -0.010707      0.012878     -0.014960
      4.21814      0.57113      3.19758        -0.003861     -0.010913     -0.009080
      5.33745     -1.70301      3.93012         0.004486      0.003729      0.012122
      2.70353      6.41818      0.87053        -0.002544     -0.005103      0.001171
      0.91185     -0.52018      1.57161         0.010031      0.011620     -0.002568
      5.21187      6.37701      1.60927         0.010187      0.010699      0.012811
      0.55888      2.94095      7.84222         0.001849      0.010469      0.009016
      1.99285      5.16348      7.89970        -0.010031     -0.011620      0.002568
      3.09343      2.96189      8.64287         0.001810     -0.003622     -0.014570
      1.22763      4.02526      5.52258        -0.001580      0.000864      0.007016
      2.39504      1.76769      6.26543         0.009938      0.007266      0.011996
      3.84384      4.01072      6.31051         0.014249     -0.000616      0.011902
     -0.93914      0.63258      3.16081        -0.014249      0.000616     -0.011902
      3.35701      7.55823      3.12358         0.009694      0.014943     -0.016210
      4.56624      5.14839      3.92747        -0.000506      0.006046      0.006442
      6.40208      4.05106      0.89310         0.010948      0.001102      0.003870
      0.11623      6.41394      1.66836        -0.019915     -0.005089      0.006357
     -1.35553      4.01192      1.67119        -0.006651      0.009742     -0.008817
      4.26022      0.63137      7.80013         0.006651     -0.009742      0.008817
     -4.68209      2.92861      7.82561        -0.012852      0.009539      0.005418
     -3.49738      0.59224      8.57822        -0.010948     -0.001102     -0.003870
      4.95938      1.74968      5.51309        -0.000491      0.007848     -0.009816
      6.08603     -0.49980      6.27441        -0.000151      0.008287      0.032604
     -2.79878      1.73844      6.26556         0.010707     -0.012878      0.014960
     -1.70287      7.56587      3.18719         0.019538      0.001506     -0.030413
     -3.18133      5.14309      3.19691         0.000151     -0.008287     -0.032604
     -2.05468      2.89361      3.95822         0.000491     -0.007848      0.009816
      1.23342      4.06983      0.77860         0.000365      0.005916     -0.001797
      2.69189      6.38297      5.52534         0.012993      0.002466     -0.004011
      4.96325      1.73939      0.77836         0.013638      0.002222     -0.004996
     -2.05855      2.90390      8.69296        -0.013638     -0.002222      0.004996
      1.67128      0.57347      8.69272        -0.000365     -0.005916      0.001797
      0.21280     -1.73968      3.94598        -0.012993     -0.002466      0.004011
     -2.48167      6.36856      0.78570        -0.003234      0.004600     -0.005134
      5.38636     -1.72527      8.68562         0.003234     -0.004600      0.005134
 -----------------------------------------------------------------------------------
    total drift:                                0.000000      0.000000     -0.000000
